# A search for the voltage window for F1-8: Cs3MgZnNiF9

Its self-consistent runs, the preliminary ones and those for corrections included. Energies and band edges depend on the cutoff and k-points, and different programs and functionals share no zero
| Program | Functional | Cutoff (eV) | Cell | Å³/atom | k-points | Energy (eV) | Pressure (GPa) | Largest force (eV/Å) |
| --- | --- | --- | --- | --- | --- | --- | --- | --- |
| VASP | r2scan+rvv10 (spin) | 500 | Mg2F4 | 10.788 | 20 | −42.61829 |  | 0.0567 |
| VASP | r2scan+rvv10 | 600 | Mg2F4 | 10.663 | 16 | −42.62235 | −0.072 | 0.0026 |
| VASP | r2scan+rvv10 | 600 | Mg2F4 | 10.663 | 63 | −42.62247 | −0.071 | 0.0030 |
| VASP | r2scan+rvv10 (spin) | 500 | Cs8Mg6F20 | 17.895 | 6 | −409.44500 |  | 0.1257 |
| VASP | r2scan+rvv10 | 600 | Cs8Mg6F20 | 17.417 | 6 | −409.43666 | 0.024 | 0.0056 |
| VASP | r2scan+rvv10 | 600 | Cs8Mg6F20 | 17.417 | 15 | −409.44080 | 0.031 | 0.0056 |
| VASP | r2scan+rvv10 (spin) | 500 | Cs2Ni2F6 | 17.634 | 9 | −120.29182 |  | 0.0283 |
| VASP | r2scan+rvv10 (spin) | 600 | Cs2Ni2F6 | 16.860 | 6 | −120.33778 | 0.087 | 0.0014 |
| VASP | r2scan+rvv10 | 500 | Cs2Ni2F6 | 16.860 | 9 | −116.00365 |  | 0.0495 |
| VASP | r2scan+rvv10 (spin) | 500 | Cs2Ni2F6 | 16.860 | 9 | −120.31412 |  | 0.0164 |
| VASP | r2scan+rvv10 (spin) | 500 | Cs2Ni2F6 | 16.860 | 9 | −120.29756 |  | 0.0174 |
| VASP | r2scan+rvv10 (spin) | 500 | Cs4Ni4F12 | 16.860 | 12 | −240.60492 |  | 0.0279 |
| VASP | r2scan+rvv10 (spin) | 500 | Cs2Ni2F6 | 16.860 | 12 | −120.31647 |  | 0.0155 |
| VASP | r2scan+rvv10 (spin) | 600 | Cs2Ni2F6 | 16.860 | 20 | −120.33827 | 0.107 | 0.0018 |
| VASP | r2scan+rvv10 (spin) | 500 | Cs3Zn3F9 | 16.471 | 5 | −172.07350 |  | 0.0624 |
| VASP | r2scan+rvv10 | 600 | Cs3Zn3F9 | 16.168 | 4 | −172.04168 | 0.020 | 0.0035 |
| VASP | r2scan+rvv10 | 600 | Cs3Zn3F9 | 16.168 | 16 | −172.04210 | 0.034 | 0.0036 |
| VASP | r2scan+rvv10 (spin) | 500 | Mg2F4 | 10.794 | 15 | −42.63151 |  | 0.0286 |
| VASP | r2scan+rvv10 | 600 | Mg2F4 | 10.663 | 12 | −42.62252 | −0.068 | 0.0003 |
| VASP | r2scan+rvv10 | 600 | Mg2F4 | 10.663 | 42 | −42.62253 | −0.066 | 0.0005 |
| VASP | r2scan+rvv10 (spin) | 500 | Cs7Mg6F19 | 17.073 | 4 | −374.34060 |  | 0.0885 |
| VASP | r2scan+rvv10 | 600 | Cs7Mg6F19 | 16.599 | 4 | −374.31665 | 0.082 | 0.0055 |
| VASP | r2scan+rvv10 | 600 | Cs7Mg6F19 | 16.599 | 18 | −374.32055 | 0.064 | 0.0054 |
| VASP | r2scan+rvv10 (spin) | 500 | Cs8Zn6F20 | 18.261 | 6 | −414.40086 |  | 0.0733 |
| VASP | r2scan+rvv10 | 600 | Cs8Zn6F20 | 17.822 | 6 | −414.35885 | 0.003 | 0.0167 |
| VASP | r2scan+rvv10 | 600 | Cs8Zn6F20 | 17.822 | 15 | −414.35894 | 0.056 | 0.0169 |
| VASP | r2scan+rvv10 (spin) | 500 | Cs2Ni1F6 | 20.549 | 4 | −104.42914 |  | 0.0516 |
| VASP | r2scan+rvv10 | 600 | Cs2Ni1F6 | 18.831 | 3 | −104.52440 | −0.008 | 0.0035 |
| VASP | r2scan+rvv10 | 600 | Cs2Ni1F6 | 18.831 | 10 | −104.52411 | −0.038 | 0.0019 |
| VASP | r2scan+rvv10 (spin) | 500 | Cs2Ni1F5 | 20.622 | 8 | −99.53024 |  | 0.7877 |
| VASP | r2scan+rvv10 (spin) | 600 | Cs2Ni1F5 | 20.576 | 8 | −99.61700 | 0.004 | 0.0027 |
| VASP | r2scan+rvv10 (spin) | 600 | Cs2Ni1F5 | 20.576 | 24 | −99.61799 | −0.006 | 0.0036 |
| VASP | r2scan+rvv10 | 500 | Cs2Ni1F5 | 20.576 | 12 | −99.56822 |  | 0.9107 |
| VASP | r2scan+rvv10 (spin) | 500 | Cs2Ni1F5 | 20.576 | 12 | −99.59824 |  | 0.0307 |
| VASP | r2scan+rvv10 (spin) | 500 | Cs4Ni2F10 | 20.576 | 6 | −199.37318 |  | 0.0201 |
| VASP | r2scan+rvv10 (spin) | 500 | Cs2Ni1F5 | 20.576 | 12 | −99.60190 |  | 0.0305 |
| VASP | r2scan+rvv10 (spin) | 500 | Cs4Ni2F10 | 20.576 | 12 | −199.21413 |  | 0.0716 |
| VASP | r2scan+rvv10 (spin) | 500 | Cs4Ni2F10 | 20.576 | 9 | −199.35617 |  | 0.0026 |
| VASP | r2scan+rvv10 (spin) | 500 | Cs2Ni1F5 | 20.576 | 15 | −99.60017 |  | 0.0298 |
| VASP | r2scan+rvv10 (spin) | 500 | Cs4Ni2F10 | 20.576 | 12 | −199.34769 |  | 0.0066 |
| VASP | r2scan+rvv10 (spin) | 500 | Cs2Ni1F5 | 20.576 | 16 | −99.59850 |  | 0.0310 |
| VASP | r2scan+rvv10 | 600 | Cs2Ni1F5 | 20.237 | 9 | −99.64127 | −0.027 | 0.0123 |
| VASP | r2scan+rvv10 | 600 | Cs2Ni1F5 | 20.209 | 12 | −99.71155 | −0.001 | 0.0010 |
| VASP | r2scan+rvv10 | 600 | Cs2Ni1F5 | 20.209 | 42 | −99.67573 | 0.006 | 0.0055 |
| VASP | r2scan+rvv10 (spin) | 500 | Cs3Mg3F9 | 16.094 | 5 | −169.57015 |  | 0.0661 |
| VASP | r2scan+rvv10 | 600 | Cs3Mg3F9 | 15.730 | 4 | −169.55766 | −0.068 | 0.0032 |
| VASP | r2scan+rvv10 | 600 | Cs3Mg3F9 | 15.730 | 16 | −169.55748 | −0.017 | 0.0032 |
